# More states and competing phases in DFT: Cd5Bi6PbO18F6

DFT here is VASP in r²SCAN+rVV10.

BiOF, as DFT relaxed it:
P4/nmm (origin choice 1); a 3.730, b 3.730, c 6.176, α 90.0, β 90.0, γ 90.0
Bi 2c 0.000 0.500 0.791
O 2a 0.000 0.000 0.000
F 2c 0.500 0.000 0.652
Bi has 4 O at 2.27 Å.

The relaxation of BiOF on the coarser k-mesh, printed by the script:
step   energy/eV  volume/Å³  force/(eV/Å)  pressure/GPa  cycles
   1   -144.9093     86.766        0.0468        -0.943       8
   2  -144.91194      85.93        0.0089          0.04      10

VASP's OSZICAR for BiOF, on the final 6×6×4 k-mesh:
       N       E                     dE             d eps       ncg     rms          rms(c)
DAV:   1    -0.144934100608E+03   -0.14493E+03   -0.13119E+00  3376   0.173E+01    0.124E+00
DAV:   2    -0.144911405970E+03    0.22695E-01   -0.13918E-01  4768   0.570E+00    0.537E-01
DAV:   3    -0.144911595467E+03   -0.18950E-03   -0.16815E-02  4000   0.130E+00    0.312E-01
DAV:   4    -0.144912001924E+03   -0.40646E-03   -0.34172E-03  4784   0.760E-01    0.930E-02
DAV:   5    -0.144911915683E+03    0.86241E-04   -0.45002E-04  4608   0.336E-01    0.301E-02
DAV:   6    -0.144911926877E+03   -0.11194E-04   -0.12738E-04  4688   0.116E-01    0.150E-02
DAV:   7    -0.144911930270E+03   -0.33935E-05   -0.14435E-05  4480   0.648E-02    0.361E-03
DAV:   8    -0.144911930228E+03    0.42178E-07   -0.10015E-06  2416   0.143E-02
   1 F= -.14491193E+03 E0= -.14491193E+03  d E =-.582644E-20

O, as DFT relaxed it:
C2/m; a 5.628, b 3.272, c 4.215, α 90.0, β 121.6, γ 90.0
O 4i 0.521 0.500 0.156
O–O contacts of 1.21 Å.

The relaxation of O on the coarser k-mesh, printed by the script:
step  energy/eV  volume/Å³  force/(eV/Å)  pressure/GPa  cycles
   1    -11.602     37.096        1.6861          -3.3      19
   2   -11.6032     36.359        1.6812        -3.323      12
   3   -11.6108     32.084        1.4125         -2.62      13
   4  -11.61164     31.813        1.3278         3.004      12
   5  -11.62405     36.474        0.3525        -0.935      14
   6  -11.62739     34.811        0.1658        -0.515      12
   7  -11.62689     31.366        0.0635          0.44      13
   8  -11.63092     33.064        0.2554        -0.515      13
   9  -11.63252     32.194          0.31        -0.506      11
  10  -11.63317      32.34        0.2846         0.635      12
  11  -11.63546     32.888        0.1296        -0.302      12
  12  -11.63578     32.996        0.1049        -0.259      11
  13  -11.63597     33.188        0.0408        -0.013      12
  14  -11.63599     33.132        0.0681        -0.212      12
  15  -11.63602     33.067        0.0033        -0.077      12

VASP's OSZICAR for O, on the final 13×12×9 k-mesh:
       N       E                     dE             d eps       ncg     rms          rms(c)
DAV:   1     0.924235187546E+02    0.92424E+02   -0.59968E+03 53452   0.733E+02
DAV:   2    -0.907791549631E+01   -0.10150E+03   -0.86574E+02 66642   0.289E+02
DAV:   3    -0.157691580353E+02   -0.66912E+01   -0.65895E+01 77135   0.691E+01
DAV:   4    -0.158821616989E+02   -0.11300E+00   -0.11291E+00 70098   0.115E+01
DAV:   5    -0.158847937027E+02   -0.26320E-02   -0.26316E-02 74327   0.192E+00
DAV:   6    -0.158848735420E+02   -0.79839E-04   -0.79832E-04 71868   0.349E-01    0.607E+00
DAV:   7    -0.115517171239E+02    0.43332E+01   -0.76151E-01 62070   0.124E+01    0.411E+00
DAV:   8    -0.116418191329E+02   -0.90102E-01   -0.29687E-01 72993   0.553E+00    0.193E+00
DAV:   9    -0.116138669820E+02    0.27952E-01   -0.87754E-02 82262   0.281E+00    0.983E-01
DAV:  10    -0.116348087841E+02   -0.20942E-01   -0.29323E-02 63256   0.196E+00    0.320E-01
DAV:  11    -0.116356508221E+02   -0.84204E-03   -0.21245E-03 70067   0.524E-01    0.127E-01
DAV:  12    -0.116357506184E+02   -0.99796E-04   -0.32597E-04 62289   0.226E-01    0.687E-02
DAV:  13    -0.116358714025E+02   -0.12078E-03   -0.10593E-04 60684   0.107E-01    0.123E-02
DAV:  14    -0.116358758479E+02   -0.44454E-05   -0.63748E-06 76452   0.201E-02    0.783E-03
DAV:  15    -0.116358775286E+02   -0.16807E-05   -0.58867E-06 61994   0.245E-02    0.395E-03
DAV:  16    -0.116358774535E+02    0.75158E-07   -0.82432E-07 63200   0.829E-03
   1 F= -.11635877E+02 E0= -.11635877E+02  d E =-.857000E-19  mag=     2.0000

Cd4OF6, as DFT relaxed it:
P42/nmc (origin choice 1); a 7.479, b 7.479, c 5.392, α 90.0, β 90.0, γ 90.0
Cd 8g 0.500 0.248 0.197
O 2b 0.500 0.500 0.000
F 4d 0.500 0.000 0.927
F 8f 0.788 0.788 0.000
Cd has 7 O/F at 2.16–2.41 Å.

The relaxation of Cd4OF6 on the coarser k-mesh, printed by the script:
step   energy/eV  volume/Å³  force/(eV/Å)  pressure/GPa  cycles
   1  -253.68578    304.719        0.0258        -1.155       9
   2   -253.6968    301.626        0.0027             0      12

VASP's OSZICAR for Cd4OF6, on the final 4×3×3 k-mesh:
       N       E                     dE             d eps       ncg     rms          rms(c)
DAV:   1    -0.253725069555E+03   -0.25373E+03   -0.38596E+00  3120   0.140E+01    0.279E+00
DAV:   2    -0.253703795347E+03    0.21274E-01   -0.13797E-01  3256   0.198E+00    0.133E+00
DAV:   3    -0.253701125224E+03    0.26701E-02   -0.24722E-02  3284   0.995E-01    0.320E-01
DAV:   4    -0.253700954488E+03    0.17074E-03   -0.15644E-03  3488   0.430E-01    0.144E-01
DAV:   5    -0.253701053443E+03   -0.98955E-04   -0.10484E-03  3376   0.263E-01    0.417E-02
DAV:   6    -0.253701043537E+03    0.99062E-05   -0.11001E-04  2936   0.125E-01    0.145E-02
DAV:   7    -0.253701053806E+03   -0.10269E-04   -0.26210E-05  2304   0.255E-02    0.132E-02
DAV:   8    -0.253701058563E+03   -0.47575E-05   -0.29613E-06  1464   0.148E-02
   1 F= -.25370106E+03 E0= -.25370106E+03  d E =-.653030E-14

CdPbO3, as DFT relaxed it:
R-3; a 5.674, b 5.674, c 14.912, α 90.0, β 90.0, γ 120.0
Cd 6c 0.333 0.667 0.302
Pb 6c 0.667 0.333 0.187
O 18f 0.714 0.017 0.247
Cd has 6 O at 2.23–2.42 Å; Pb has 6 O at 2.14–2.25 Å.

The relaxation of CdPbO3 on the coarser k-mesh, printed by the script:
step   energy/eV  volume/Å³  force/(eV/Å)  pressure/GPa  cycles
   1  -196.86323    141.002        0.1066        -1.505       8
   2  -196.89289     138.59        0.0142        -0.001      11

VASP's OSZICAR for CdPbO3, on the final 6×5×5 k-mesh:
       N       E                     dE             d eps       ncg     rms          rms(c)
DAV:   1    -0.196898861602E+03   -0.19690E+03   -0.19863E+00 12854   0.173E+01    0.247E+00
DAV:   2    -0.196895212925E+03    0.36487E-02   -0.21361E-01 15288   0.483E+00    0.609E-01
DAV:   3    -0.196895761699E+03   -0.54877E-03   -0.14112E-02 14539   0.110E+00    0.276E-01
DAV:   4    -0.196896326954E+03   -0.56526E-03   -0.15475E-03 16280   0.564E-01    0.788E-02
DAV:   5    -0.196896392233E+03   -0.65279E-04   -0.19776E-04 15083   0.135E-01    0.272E-02
DAV:   6    -0.196896390703E+03    0.15303E-05   -0.27212E-05 13728   0.832E-02
   1 F= -.19689639E+03 E0= -.19689639E+03  d E =-.145394E-11

BiO2, as DFT relaxed it:
C2/c; a 12.369, b 5.154, c 5.559, α 90.0, β 108.4, γ 90.0
Bi 4e 0.000 0.735 0.750
Bi 4c 0.250 0.250 0.000
O 8f 0.093 0.415 0.978
O 8f 0.322 0.435 0.353
Bi has 4 or 6 O at 2.08–2.31 Å.

The relaxation of BiO2 on the coarser k-mesh, printed by the script:
step   energy/eV  volume/Å³  force/(eV/Å)  pressure/GPa  cycles
   1  -291.54591    171.276        0.0569        -1.502       8
   2  -291.55101    167.857        0.0866        -0.209      11
   3  -291.55634    167.356        0.0403          0.77      11
   4  -291.56181    168.517        0.0184        -0.104      13
   5  -291.56206    168.182        0.0051         0.062      11

VASP's OSZICAR for BiO2, on the final 5×5×4 k-mesh:
       N       E                     dE             d eps       ncg     rms          rms(c)
DAV:   1    -0.291596918385E+03   -0.29160E+03   -0.16321E+00  9564   0.175E+01    0.154E+00
DAV:   2    -0.291562116602E+03    0.34802E-01   -0.22403E-01 13252   0.552E+00    0.784E-01
DAV:   3    -0.291562734850E+03   -0.61825E-03   -0.30524E-02 11578   0.143E+00    0.530E-01
DAV:   4    -0.291563279838E+03   -0.54499E-03   -0.35988E-03 11668   0.101E+00    0.177E-01
DAV:   5    -0.291563279805E+03    0.33244E-07   -0.79729E-04 13518   0.409E-01    0.572E-02
DAV:   6    -0.291563285402E+03   -0.55974E-05   -0.12185E-04 11964   0.114E-01    0.328E-02
DAV:   7    -0.291563284569E+03    0.83288E-06   -0.63253E-06  6262   0.291E-02
   1 F= -.29156328E+03 E0= -.29156328E+03  d E =-.767359E-40

Bi7O5F11, as DFT relaxed it:
C2; a 13.476, b 5.473, c 9.139, α 90.0, β 95.6, γ 90.0
Bi 4c 0.929 0.501 0.789
Bi 4c 0.693 0.015 0.640
Bi 2b 0.000 0.104 0.500
Bi 4c 0.625 0.580 0.920
O 2a 0.000 0.295 0.000
O 4c 0.558 0.786 0.725
O 4c 0.892 0.378 0.551
F 2a 0.000 0.799 0.000
F 4c 0.557 0.279 0.718
F 4c 0.677 0.365 0.480
F 4c 0.811 0.452 0.035
F 4c 0.860 0.126 0.808
F 4c 0.744 0.633 0.740
Bi has 4 to 6 O/F at 2.13–2.49 Å.

The relaxation of Bi7O5F11 on the coarser k-mesh, printed by the script:
step   energy/eV  volume/Å³  force/(eV/Å)  pressure/GPa  cycles
   1  -516.43525    343.527        0.0792        -1.427       8
   2  -516.47453      336.7        0.0829         -0.07      11
   3  -516.48024    335.401        0.0112         0.011      11

VASP's OSZICAR for Bi7O5F11, on the final 5×4×3 k-mesh:
       N       E                     dE             d eps       ncg     rms          rms(c)
DAV:   1    -0.516560754694E+03   -0.51656E+03   -0.37820E+00 11231   0.204E+01    0.223E+00
DAV:   2    -0.516482715467E+03    0.78039E-01   -0.59337E-01 14332   0.726E+00    0.108E+00
DAV:   3    -0.516482055796E+03    0.65967E-03   -0.10138E-01 14703   0.233E+00    0.558E-01
DAV:   4    -0.516482619890E+03   -0.56409E-03   -0.16548E-02 13588   0.159E+00    0.248E-01
DAV:   5    -0.516482496828E+03    0.12306E-03   -0.17242E-03 13564   0.413E-01    0.377E-02
DAV:   6    -0.516482550841E+03   -0.54013E-04   -0.47924E-04 15228   0.170E-01    0.291E-02
DAV:   7    -0.516482563449E+03   -0.12608E-04   -0.57248E-05  9004   0.726E-02    0.149E-02
DAV:   8    -0.516482562074E+03    0.13745E-05   -0.56317E-06  5580   0.307E-02
   1 F= -.51648256E+03 E0= -.51648256E+03  d E =-.194406E-69

Cd3Bi2O7, as DFT relaxed it:
P1; a 5.649, b 5.801, c 10.581, α 89.9, β 76.2, γ 89.9
Cd 0.213 0.195 0.000
Cd 0.789 0.694 0.001
Cd 0.466 0.315 0.583
Cd 0.533 0.816 0.418
Cd 0.043 0.318 0.413
Cd 0.956 0.816 0.588
Bi 0.627 0.241 0.206
Bi 0.373 0.739 0.795
Bi 0.152 0.754 0.216
Bi 0.848 0.252 0.784
O 0.095 0.180 0.601
O 0.905 0.682 0.399
O 0.314 0.681 0.604
O 0.686 0.182 0.397
O 0.716 0.529 0.687
O 0.284 0.031 0.313
O 0.613 0.042 0.701
O 0.386 0.544 0.300
O 0.099 0.445 0.857
O 0.904 0.950 0.142
O 0.593 0.358 0.952
O 0.409 0.858 0.048
O 0.000 0.462 0.143
O 0.999 0.957 0.856
Cd has 5 or 6 O at 2.20–2.56 Å; Bi has 5 or 6 O at 2.10–2.42 Å.

The relaxation of Cd3Bi2O7 on the coarser k-mesh, printed by the script:
step   energy/eV  volume/Å³  force/(eV/Å)  pressure/GPa  cycles
   1  -460.28042        340        0.1317        -1.127       9
   2  -460.30603    336.675        0.0302        -0.017      11

VASP's OSZICAR for Cd3Bi2O7, on the final 4×4×3 k-mesh:
       N       E                     dE             d eps       ncg     rms          rms(c)
DAV:   1    -0.460343027711E+03   -0.46034E+03   -0.48747E+00  9056   0.183E+01    0.329E+00
DAV:   2    -0.460332715327E+03    0.10312E-01   -0.42586E-01 11736   0.540E+00    0.132E+00
DAV:   3    -0.460333773405E+03   -0.10581E-02   -0.51259E-02 11456   0.171E+00    0.592E-01
DAV:   4    -0.460334513170E+03   -0.73977E-03   -0.66522E-03 11680   0.615E-01    0.177E-01
DAV:   5    -0.460334738404E+03   -0.22523E-03   -0.12890E-03 11520   0.231E-01    0.626E-02
DAV:   6    -0.460334764398E+03   -0.25994E-04   -0.15451E-04 11280   0.963E-02    0.315E-02
DAV:   7    -0.460334770690E+03   -0.62912E-05   -0.16907E-05  5904   0.372E-02
   1 F= -.46033477E+03 E0= -.46033477E+03  d E =-.629742-121

Bi4O7, as DFT relaxed it:
P-1; a 6.724, b 6.950, c 7.803, α 72.7, β 88.9, γ 76.9
Bi 1b 0.000 0.000 0.500
Bi 2i 0.522 0.992 0.743
Bi 1a 0.000 0.000 0.000
Bi 2i 0.737 0.516 0.118
Bi 2i 0.271 0.514 0.378
O 2i 0.526 0.624 0.811
O 2i 0.710 0.957 0.060
O 2i 0.715 0.929 0.477
O 2i 0.474 0.340 0.633
O 2i 0.095 0.680 0.034
O 2i 0.894 0.319 0.370
O 2i 0.111 0.909 0.274
Bi has 3 to 6 O at 2.06–2.59 Å.

The relaxation of Bi4O7 on the coarser k-mesh, printed by the script:
step   energy/eV  volume/Å³  force/(eV/Å)  pressure/GPa  cycles
   1  -571.18507    344.386        0.1659        -1.097       8
   2  -571.21386    337.539        0.1697         0.482      11
   3  -571.22784    338.638        0.0471        -0.033      11
   4  -571.22829    338.719        0.0158        -0.007      11

VASP's OSZICAR for Bi4O7, on the final 4×4×3 k-mesh:
       N       E                     dE             d eps       ncg     rms          rms(c)
DAV:   1    -0.571277111404E+03   -0.57128E+03   -0.36189E+00  8566   0.189E+01    0.196E+00
DAV:   2    -0.571232104614E+03    0.45007E-01   -0.42440E-01 11672   0.521E+00    0.102E+00
DAV:   3    -0.571231168650E+03    0.93596E-03   -0.58936E-02 11780   0.162E+00    0.606E-01
DAV:   4    -0.571231502706E+03   -0.33406E-03   -0.69135E-03 12136   0.921E-01    0.281E-01
DAV:   5    -0.571231649180E+03   -0.14647E-03   -0.14287E-03 11456   0.289E-01    0.610E-02
DAV:   6    -0.571231663826E+03   -0.14646E-04   -0.24201E-04 11064   0.149E-01    0.350E-02
DAV:   7    -0.571231667065E+03   -0.32384E-05   -0.22336E-05  6567   0.424E-02
   1 F= -.57123167E+03 E0= -.57123167E+03  d E =-.106603E-91

CdBiO3, as DFT relaxed it:
R3; a 5.747, b 5.747, c 15.045, α 90.0, β 90.0, γ 120.0
Cd 3a 0.667 0.333 0.039
Cd 3a 0.000 0.000 0.212
Bi 3a 0.667 0.333 0.328
Bi 3a 0.333 0.667 0.152
O 9b 0.006 0.371 0.262
O 9b 0.714 0.995 0.089
Cd has 6 O at 2.23–2.47 Å; Bi has 6 O at 2.11–2.44 Å.

The relaxation of CdBiO3 on the coarser k-mesh, printed by the script:
step   energy/eV  volume/Å³  force/(eV/Å)  pressure/GPa  cycles
   1  -202.01489    143.531         0.048          0.06       8
   2  -202.01567    143.448        0.0109         0.032      12

VASP's OSZICAR for CdBiO3, on the final 5×5×5 k-mesh:
       N       E                     dE             d eps       ncg     rms          rms(c)
DAV:   1    -0.202012103654E+03   -0.20201E+03   -0.20382E+00  3852   0.177E+01    0.185E+00
DAV:   2    -0.202014643418E+03   -0.25398E-02   -0.13114E-01  4472   0.368E+00    0.697E-01
DAV:   3    -0.202015161620E+03   -0.51820E-03   -0.83569E-03  4586   0.825E-01    0.323E-01
DAV:   4    -0.202015524559E+03   -0.36294E-03   -0.14268E-03  4896   0.400E-01    0.653E-02
DAV:   5    -0.202015549673E+03   -0.25114E-04   -0.94617E-05  4376   0.127E-01    0.308E-02
DAV:   6    -0.202015553758E+03   -0.40845E-05   -0.24213E-05  3856   0.527E-02    0.159E-02
DAV:   7    -0.202015557132E+03   -0.33746E-05   -0.49127E-06  2280   0.281E-02    0.399E-03
DAV:   8    -0.202015557763E+03   -0.63115E-06   -0.29149E-06  1888   0.298E-02
   1 F= -.20201556E+03 E0= -.20201556E+03  d E =-.510587E-13
